# Phonons of Li3InP2 in DFT: Na4Li4In5Cu5P6

Calculated with VASP (r²SCAN+rVV10) and phonopy.

## The displacements

| Run | Atom | Displacement (Å) | Energy above the undisplaced cell (meV) | Restoring force over displacement (eV/Å²) | Electronic steps |
| --- | --- | --- | --- | --- | --- |
| 1 | Li 1 | 0.0161 0.0054 0.0106 | 1.18 | 2.546 | 13 |
| 2 | Li 6 | 0.0161 0.0054 0.0106 | 1.21 | 2.797 | 12 |
| 3 | Li 11 | 0.0161 0.0054 0.0106 | 1.18 | 2.860 | 13 |
| 4 | Li 11 | 0.0054 −0.0161 −0.0106 | 1.02 | 2.158 | 13 |
| 5 | Li 21 | 0.0161 0.0054 0.0106 | 1.02 | 3.136 | 12 |
| 6 | Li 21 | 0.0054 −0.0161 −0.0106 | 1.00 | 2.334 | 15 |
| 7 | P 31 | 0.0161 0.0054 0.0106 | 2.47 | 9.777 | 12 |
| 8 | P 31 | 0.0054 −0.0161 −0.0106 | 2.08 | 6.910 | 10 |
| 9 | P 31 | −0.0054 0.0161 −0.0106 | 2.12 | 8.550 | 12 |
| 10 | In 51 | 0.0161 0.0054 0.0106 | 2.24 | 8.309 | 13 |
| 11 | In 56 | 0.0161 0.0054 0.0106 | 2.24 | 8.254 | 12 |
| 12 | Li 1 | −0.0161 −0.0054 −0.0106 | 1.18 | 2.993 | 15 |
| 13 | Li 6 | −0.0161 −0.0054 −0.0106 | 1.22 | 2.635 | 13 |
| 14 | Li 11 | −0.0161 −0.0054 −0.0106 | 1.07 | 2.947 | 13 |
| 15 | Li 11 | −0.0054 0.0161 0.0106 | 1.09 | 2.367 | 13 |
| 16 | Li 21 | −0.0161 −0.0054 −0.0106 | 1.10 | 2.599 | 13 |
| 17 | Li 21 | −0.0054 0.0161 0.0106 | 0.90 | 2.427 | 15 |
| 18 | P 31 | −0.0161 −0.0054 −0.0106 | 2.54 | 9.595 | 13 |
| 19 | P 31 | −0.0054 0.0161 0.0106 | 1.80 | 6.907 | 13 |
| 20 | P 31 | 0.0054 −0.0161 0.0106 | 2.39 | 8.360 | 12 |
| 21 | In 51 | −0.0161 −0.0054 −0.0106 | 2.28 | 8.573 | 12 |
| 22 | In 56 | −0.0161 −0.0054 −0.0106 | 2.26 | 8.568 | 17 |

## The run that the report quotes

```
DAV:   6    -0.563668852708E+03    0.15363E-03   -0.15529E-03  6912   0.326E-01    0.242E-01
DAV:   7    -0.563668693294E+03    0.15941E-03   -0.28472E-04  6544   0.245E-01    0.449E-02
DAV:   8    -0.563668350046E+03    0.34325E-03   -0.69023E-05  5960   0.106E-01    0.570E-02
DAV:   9    -0.563668284479E+03    0.65567E-04   -0.10175E-05  3976   0.376E-02    0.185E-02
DAV:  10    -0.563668268980E+03    0.15499E-04   -0.17132E-06  3096   0.543E-02    0.120E-02
DAV:  11    -0.563668296659E+03   -0.27678E-04   -0.17840E-06  3072   0.258E-02    0.880E-03
DAV:  12    -0.563668295299E+03    0.13595E-05   -0.12522E-06  3072   0.251E-02
   1 F= -.56366830E+03 E0= -.56366830E+03  d E =-.345124E-37
```

```
  FREE ENERGIE OF THE ION-ELECTRON SYSTEM (eV)
  ---------------------------------------------------
  free  energy   TOTEN  =      -563.66829530 eV

  energy  without entropy=     -563.66829530  energy(sigma->0) =     -563.66829530
 POSITION                                       TOTAL-FORCE (eV/Angst)
 -----------------------------------------------------------------------------------
     -0.00000      3.00468     -2.96682        -0.000185      0.003307      0.007678
      6.00936     -3.00468     -2.96682        -0.001797     -0.002299     -0.000031
      9.01404     -0.00000      2.96682         0.007009     -0.001659      0.003106
      3.00468     -0.00000     -8.90047         0.003510      0.005536     -0.002457
      6.00936      3.00468     -2.96682        -0.002167     -0.005218     -0.005650
      9.01404     -3.00468     -0.00000         0.011223      0.009213     -0.002797
      0.00000      6.00936     -5.93364        -0.002292     -0.006300     -0.004062
      6.00936      0.00000     -5.93364        -0.007142      0.004273      0.001214
      0.00000     -0.00000     -5.93364         0.002349     -0.000380      0.000722
      3.00468      3.00468      0.00000         0.004397     -0.002434      0.004259
      0.00000      3.00468     -5.87943        -0.003856     -0.000280     -0.004736
      6.00936     -3.00468     -5.87943        -0.003157     -0.002091     -0.004979
      9.01404     -0.00000      0.05422         0.007816      0.001749     -0.001509
      3.00468     -0.00000      0.05422         0.000768      0.013740     -0.015313
      6.00936      3.00468     -5.87943        -0.000009     -0.013200     -0.013759
      3.00468     -6.00936     -5.98786        -0.005466     -0.006258      0.021200
      6.00936     -3.00468     -0.05421        -0.000888      0.000043      0.004493
      6.00936      9.01404     -0.05422         0.013710      0.000003      0.012964
      3.00468      0.00000     -5.98786        -0.000912      0.002991      0.004449
      6.00936      3.00468     -0.05422        -0.000904     -0.004257      0.004994
     -0.00000      0.00000     -3.02104         0.002241     -0.000986      0.004849
      6.00936     -6.00936     -3.02104         0.011823      0.003538      0.012732
      6.00936      6.00936     -3.02104         0.000288      0.002757      0.005198
     -0.00000      6.00936     -3.02104         0.005871      0.001035      0.006076
      6.00936      0.00000     -3.02104        -0.015279     -0.001074      0.014398
      9.01404     -3.00468     -2.91261         0.007542      0.022143     -0.004529
      3.00468     -3.00468     -2.91261         0.001779     -0.013354     -0.015611
      3.00468      9.01404     -2.91261        -0.004025     -0.000826     -0.003907
      0.00000     -0.00000     -8.84625         0.000152      0.001240     -0.005036
      3.00468      3.00468     -2.91261         0.002113     -0.000340     -0.005390
      1.51843     -4.48528     -7.40646        -0.148483     -0.043469     -0.121018
      4.50702     -1.48596     -1.48341         0.001493      0.001481      0.001211
      4.50702     10.53276     -1.48341         0.000582      0.001332      0.000757
      1.50234      1.51872     -7.41706         0.000416      0.001454      0.000933
      4.50702      4.52340     -1.48341         0.001898      0.001382      0.001310
      1.51872     -1.50234     -4.45023         0.002256      0.006404      0.005547
      4.52340      1.50234      1.48341         0.002856      0.000934     -0.001089
      7.52808      4.50702     -4.45023        -0.000184     -0.003910      0.002126
      1.51872      4.50702     -4.45023         0.002206     -0.001216     -0.002339
      7.52808     -1.50234     -4.45023         0.010126      0.002602      0.010973
      7.51170     -4.52340     -1.48341         0.006122      0.003484     -0.001407
      7.51170      7.49532     -1.48341        -0.001478     -0.001670      0.002182
      4.50702     -1.51872     -7.41705         0.011561      0.007264     -0.001465
      7.51170      1.48596     -1.48341         0.004675     -0.006768     -0.000799
      1.50234      1.48596     -1.48341         0.001210     -0.002749      0.000841
      7.49532      4.50702      1.48341        -0.002768      0.005044      0.002954
      4.49064     -4.50702     -4.45023         0.006899     -0.002093      0.009352
      7.49532     -1.50234      1.48341         0.000563      0.000279     -0.002965
     -1.51872      7.51170     -4.45023        -0.001178     -0.003801      0.003053
      4.49064      1.50234     -4.45023        -0.000118      0.000679      0.000023
      6.00936      3.00468      2.96682        -0.000193     -0.002637      0.001393
      0.00000      3.00468     -8.90047         0.001616      0.002372     -0.003252
      3.00468      6.00936     -2.96682        -0.003270      0.001672      0.002380
      9.01404     -0.00000     -2.96682         0.030409     -0.021724      0.028242
      3.00468     -0.00000     -2.96682        -0.004996     -0.001692     -0.001276
      3.00468      3.00468     -5.93364        -0.002007     -0.000159      0.002379
      6.00936      6.00936     -0.00000         0.002781     -0.001789     -0.004800
      3.00468     -3.00468     -5.93364         0.046065      0.046443      0.045814
      6.00936      0.00000      0.00000        -0.001965     -0.002136      0.002162
      0.00000      0.00000      0.00000        -0.001607      0.002373     -0.001787
 -----------------------------------------------------------------------------------
    total drift:                                0.000404     -0.001306      0.000153
```

## Frequencies at the wave vectors that the supercell holds, in THz

(0.200, −0.400, −0.400): 2.35 2.53 2.67 2.71 3.17 3.44 4.45 4.73 5.31 5.38 6.56 6.79 7.22 7.55 7.70 7.84 8.16 8.52 8.56 8.86 9.07 9.21 9.30 9.41 9.81 10.03 10.10 10.23 10.41 10.57 10.90 10.94 11.24 11.42 11.79 12.40

Further known sources of error: the PAW files or their frozen cores.
